# Thermodynamic integration for F1-1: Cs5K5Rb6Tl5Au6Cl18F9

Its self-consistent runs, the preliminary ones and those for corrections included. Energies and band edges depend on the cutoff and k-points, and different programs and functionals share no zero
| Program | Functional | Cutoff (eV) | Cell | Å³/atom | k-points | Energy (eV) | Pressure (GPa) | Largest force (eV/Å) |
| --- | --- | --- | --- | --- | --- | --- | --- | --- |
| VASP | r2scan+rvv10 | 600 | Cs5Rb6K5Tl5Au6Cl18F9 | 28.840 | 6 | −1055.08102 | 0.026 | 0.0305 |
| VASP | r2scan+rvv10 | 600 | Cs5Rb6K5Tl5Au6Cl18F9 | 31.274 | 3 | −1046.99123 | 0.490 | 4.7026 |
| VASP | r2scan+rvv10 | 600 | Cs10Rb12K10Tl10Au12Cl36F18 | 33.097 | 2 | −2092.84552 | −0.101 | 2.7649 |
| VASP | r2scan+rvv10 | 600 | Cs10Rb12K10Tl10Au12Cl36F18 | 36.056 | 2 | −2079.01737 | 0.046 | 2.6365 |
| VASP | r2scan+rvv10 | 600 | Cs10Rb12K10Tl10Au12Cl36F18 | 29.341 | 3 | −2107.39406 | 0.005 | 1.3049 |
| VASP | r2scan+rvv10 | 600 | Cs5Rb6K5Tl5Au6Cl18F9 | 37.064 | 3 | −1038.90616 | −0.342 | 2.3357 |
| VASP | r2scan+rvv10 | 600 | Cs10Rb12K10Tl10Au12Cl36F18 | 35.402 | 2 | −2082.64554 | −0.087 | 4.0610 |
| VASP | r2scan+rvv10 | 600 | Cs10Rb12K10Tl10Au12Cl36F18 | 32.302 | 2 | −2096.80083 | −0.207 | 2.9079 |
| VASP | r2scan+rvv10 | 600 | Cs10Rb12K10Tl10Au12Cl36F18 | 30.952 | 3 | −2100.26375 | −0.056 | 2.9612 |
| VASP | r2scan+rvv10 | 600 | Cs5Rb6K5Tl5Au6Cl18F9 | 36.410 | 3 | −1040.79799 | −0.638 | 2.3926 |
| VASP | r2scan+rvv10 | 600 | Cs10Rb12K10Tl10Au12Cl36F18 | 30.744 | 2 | −2102.40096 | 0.070 | 2.3284 |
| VASP | r2scan+rvv10 | 600 | Cs10Rb12K10Tl10Au12Cl36F18 | 29.803 | 2 | −2107.03262 | −0.276 | 1.2675 |
| VASP | r2scan+rvv10 | 600 | Cs10Rb12K10Tl10Au12Cl36F18 | 30.161 | 3 | −2104.37535 | −0.082 | 1.3964 |
| VASP | r2scan+rvv10 | 600 | Cs5Rb6K5Tl5Au6Cl18F9 | 38.077 | 3 | −1037.71013 | 0.088 | 2.6420 |
